# The filling of voids for F1-1: Y12ZnSn4

Its self-consistent runs, the preliminary ones and those for corrections included. Energies and band edges depend on the cutoff and k-points, and different programs and functionals share no zero
| Program | Functional | Cutoff (eV) | Cell | Å³/atom | k-points | Energy (eV) | Pressure (GPa) | Largest force (eV/Å) |
| --- | --- | --- | --- | --- | --- | --- | --- | --- |
| VASP | r2scan+rvv10 (spin) | 500 | Y12Zn1Sn4 | 28.769 | 6 | −355.71048 |  | 0.0588 |
| VASP | r2scan+rvv10 (spin) | 600 | Y12Zn1Sn4 | 28.824 | 9 | −355.67018 | 0.002 | 0.0057 |
| VASP | r2scan+rvv10 (spin) | 500 | Y12Zn1Sn4H2 | 25.874 | 6 | −364.88039 |  | 0.2091 |
| VASP | r2scan+rvv10 (spin) | 600 | Y12Zn1Sn4H2 | 25.838 | 9 | −364.83898 | 0.033 | 0.0211 |
| VASP | r2scan+rvv10 (spin) | 500 | Y12Zn1Sn4H4 | 23.664 | 6 | −373.05002 |  | 0.2670 |
| VASP | r2scan+rvv10 (spin) | 600 | Y12Zn1Sn4H4 | 23.498 | 9 | −373.10921 | −0.011 | 0.0098 |
| VASP | r2scan+rvv10 (spin) | 500 | Y12Zn1Sn4H2 | 25.838 | 6 | −364.90713 |  | 0.1393 |
| VASP | r2scan+rvv10 (spin) | 600 | Y12Zn1Sn4H2 | 25.824 | 16 | −364.83882 | −0.011 | 0.0102 |
| VASP | r2scan+rvv10 | 500 | Y12Zn1Sn4H2 | 25.824 | 17 | −364.80945 |  | 0.0484 |
| VASP | r2scan+rvv10 (spin) | 500 | Y12Zn1Sn4H2 | 25.824 | 17 | −364.81751 |  | 0.0271 |
| VASP | r2scan+rvv10 (spin) | 600 | Y12Zn1Sn4H2 | 25.824 | 32 | −364.84544 | −0.004 | 0.0242 |
| VASP | r2scan+rvv10 (spin) | 500 | Y1H2 | 11.700 | 10 | −29.32114 |  | 0.0000 |
| VASP | r2scan+rvv10 (spin) | 600 | Y1H2 | 11.639 | 16 | −29.36987 | −0.006 | 0.0000 |
| VASP | r2scan+rvv10 (spin) | 600 | Y1H2 | 11.639 | 16 | −29.36987 | −0.013 | 0.0000 |
| VASP | r2scan+rvv10 (spin) | 500 | Y1H2 | 11.639 | 35 | −29.35849 |  | 0.0000 |
| VASP | r2scan+rvv10 | 500 | Y1H2 | 11.639 | 35 | −29.35844 |  | 0.0000 |
| VASP | r2scan+rvv10 | 600 | Y1H2 | 11.639 | 120 | −29.36942 | −0.053 | 0.0000 |
| VASP | r2scan+rvv10 (spin) | 500 | Y10Sn6 | 28.647 | 4 | −361.02532 |  | 0.0621 |
| VASP | r2scan+rvv10 (spin) | 600 | Y10Sn6 | 28.359 | 9 | −360.97263 | 0.002 | 0.0121 |
| VASP | r2scan+rvv10 (spin) | 600 | Y10Sn6 | 28.359 | 9 | −360.97263 | 0.007 | 0.0124 |
| VASP | r2scan+rvv10 (spin) | 500 | Y10Sn6 | 28.359 | 12 | −360.92973 |  | 0.0174 |
| VASP | r2scan+rvv10 | 500 | Y10Sn6 | 28.359 | 12 | −360.91715 |  | 0.0025 |
| VASP | r2scan+rvv10 (spin) | 600 | Y10Sn6 | 28.359 | 20 | −360.94903 | 0.005 | 0.0122 |
| VASP | r2scan+rvv10 (spin) | 500 | Y8Zn4 | 25.860 | 9 | −197.83976 |  | 0.1263 |
| VASP | r2scan+rvv10 | 600 | Y8Zn4 | 25.525 | 9 | −197.87059 | −0.041 | 0.0048 |
| VASP | r2scan+rvv10 | 600 | Y8Zn4 | 25.525 | 30 | −197.90396 | 0.138 | 0.0813 |
| VASP | r2scan+rvv10 (spin) | 500 | Y8Zn4 | 25.525 | 24 | −197.89716 |  | 0.0914 |
| VASP | r2scan+rvv10 | 500 | Y8Zn4 | 25.525 | 24 | −197.89714 |  | 0.0908 |
| VASP | r2scan+rvv10 | 600 | Y8Zn4 | 25.525 | 39 | −197.90337 | 0.166 | 0.0842 |
| VASP | r2scan+rvv10 (spin) | 600 | Y12Zn1Sn4H2 | 25.824 | 32 | −364.84541 | 0.005 | 0.0247 |
